# A comparison of methods: Na4SrTe2F2

The nominal charges in Na4SrTe2F2 are Na +1, Sr +2, Te -2 and F -1.

VASP's OUTCAR for polymorph F1, relaxed in r2SCAN+D3(BJ)
  FREE ENERGIE OF THE ION-ELECTRON SYSTEM (eV)
  ---------------------------------------------------
  free  energy   TOTEN  =      -222.84239542 eV
  energy  without entropy=     -222.84239542  energy(sigma->0) =     -222.84239542
 Edisp (eV)   -2.22052
  in kB      -0.92593    -0.51616    -0.33559     0.00000     0.00000     0.00000
  external pressure =       -0.59 kB  Pullay stress =        0.00 kB
 VOLUME and BASIS-vectors are now :
 -----------------------------------------------------------------------------
  energy-cutoff  :      600.00
  volume of cell :      391.94
      direct lattice vectors                 reciprocal lattice vectors
     4.545788301 -0.000000000  0.000000000     0.219983847  0.038192346 -0.000000000
     0.000000000  0.000000000  6.585971818     0.000000000  0.000000000  0.151837880
     2.272894151-13.091628334  0.000000000    -0.000000000 -0.076384692  0.000000000
  length of vectors
     4.545788301  6.585971818 13.287467037     0.223274603  0.151837880  0.076384692

VASP's OUTCAR for polymorph F1, relaxed in r2SCAN+D4
  FREE ENERGIE OF THE ION-ELECTRON SYSTEM (eV)
  ---------------------------------------------------
  free  energy   TOTEN  =      -221.46098860 eV
  energy  without entropy=     -221.46098860  energy(sigma->0) =     -221.46098860
  Edisp (eV):   -0.81513
  in kB      -0.93622    -0.44187    -0.37258     0.00000    -0.00000     0.00000
  external pressure =       -0.58 kB  Pullay stress =        0.00 kB
 VOLUME and BASIS-vectors are now :
 -----------------------------------------------------------------------------
  energy-cutoff  :      600.00
  volume of cell :      398.17
      direct lattice vectors                 reciprocal lattice vectors
     4.565805724 -0.000000000  0.000000000     0.219019393  0.037967561 -0.000000000
     0.000000000  0.000000000  6.621995999     0.000000000  0.000000000  0.151011870
     2.282902862-13.169136792  0.000000000    -0.000000000 -0.075935121  0.000000000
  length of vectors
     4.565805724  6.621995999 13.365545605     0.222285920  0.151011870  0.075935121

VASP's OUTCAR for polymorph F1, relaxed in r2SCAN+rVV10
  FREE ENERGIE OF THE ION-ELECTRON SYSTEM (eV)
  ---------------------------------------------------
  free  energy   TOTEN  =      -216.26378158 eV
  energy  without entropy=     -216.26378158  energy(sigma->0) =     -216.26378158
  in kB      -1.31152    -0.80579    -0.74196     0.00000     0.00000     0.00000
  external pressure =       -0.95 kB  Pullay stress =        0.00 kB
 VOLUME and BASIS-vectors are now :
 -----------------------------------------------------------------------------
  energy-cutoff  :      600.00
  volume of cell :      395.85
      direct lattice vectors                 reciprocal lattice vectors
     4.559624899  0.000000000  0.000000000     0.219316286  0.038079824 -0.000000000
     0.000000000  0.000000000  6.611862161    -0.000000000  0.000000000  0.151243322
     2.279812450-13.130312805  0.000000000     0.000000000 -0.076159648  0.000000000
  length of vectors
     4.559624899  6.611862161 13.326764767     0.222597634  0.151243322  0.076159648

VASP's OUTCAR for polymorph F2, relaxed in r2SCAN+D3(BJ)
  FREE ENERGIE OF THE ION-ELECTRON SYSTEM (eV)
  ---------------------------------------------------
  free  energy   TOTEN  =      -668.04821159 eV
  energy  without entropy=     -668.04821159  energy(sigma->0) =     -668.04821159
 Edisp (eV)   -6.59253
  in kB      -2.34545    -2.18111    -0.07382     0.00000     0.00000     0.00906
  external pressure =       -1.53 kB  Pullay stress =        0.00 kB
 VOLUME and BASIS-vectors are now :
 -----------------------------------------------------------------------------
  energy-cutoff  :      600.00
  volume of cell :     1188.75
      direct lattice vectors                 reciprocal lattice vectors
     0.000000000 -4.634379629  0.000000000     0.000000000 -0.215778611  0.000000000
   -13.892988699  0.000000000  0.007369028    -0.071987576 -0.000000000 -0.016633706
     4.266671445 -0.000000000-18.465357977    -0.000028728 -0.000000000 -0.054162100
  length of vectors
     4.634379629 13.892990653 18.951884614     0.215778611  0.073884310  0.054162108

VASP's OUTCAR for polymorph F2, relaxed in r2SCAN+D4
  FREE ENERGIE OF THE ION-ELECTRON SYSTEM (eV)
  ---------------------------------------------------
  free  energy   TOTEN  =      -663.93505869 eV
  energy  without entropy=     -663.93505869  energy(sigma->0) =     -663.93505869
  Edisp (eV):   -2.41560
  in kB      -2.40262    -2.20908    -0.16727     0.00000     0.00000     0.00975
  external pressure =       -1.59 kB  Pullay stress =        0.00 kB
 VOLUME and BASIS-vectors are now :
 -----------------------------------------------------------------------------
  energy-cutoff  :      600.00
  volume of cell :     1208.61
      direct lattice vectors                 reciprocal lattice vectors
     0.000000000 -4.657548599  0.000000000     0.000000000 -0.214705221  0.000000000
   -13.971995475 -0.000000000 -0.001503499    -0.071569964 -0.000000000 -0.016490124
     4.279092991  0.000000000-18.571996571     0.000005794  0.000000000 -0.053843172
  length of vectors
     4.657548599 13.971995556 19.058585820     0.214705221  0.073445108  0.053843172

VASP's OUTCAR for polymorph F2, relaxed in r2SCAN+rVV10
  FREE ENERGIE OF THE ION-ELECTRON SYSTEM (eV)
  ---------------------------------------------------
  free  energy   TOTEN  =      -648.31216122 eV
  energy  without entropy=     -648.31216122  energy(sigma->0) =     -648.31216122
  in kB      -2.62434    -2.63246    -0.09944     0.00000     0.00000    -0.06204
  external pressure =       -1.79 kB  Pullay stress =        0.00 kB
 VOLUME and BASIS-vectors are now :
 -----------------------------------------------------------------------------
  energy-cutoff  :      600.00
  volume of cell :     1200.61
      direct lattice vectors                 reciprocal lattice vectors
     0.000000000 -4.650141351  0.000000000     0.000000000 -0.215047226  0.000000000
   -13.941153268  0.000000000  0.015909316    -0.071748864 -0.000000000 -0.016462811
     4.250506096 -0.000000000-18.524720939    -0.000061619 -0.000000000 -0.053996058
  length of vectors
     4.650141351 13.941162346 19.006106596     0.215047226  0.073613339  0.053996093

VASP's OUTCAR for polymorph S202, relaxed in r2SCAN+D3(BJ)
  FREE ENERGIE OF THE ION-ELECTRON SYSTEM (eV)
  ---------------------------------------------------
  free  energy   TOTEN  =      -444.24737142 eV
  energy  without entropy=     -444.24737142  energy(sigma->0) =     -444.24737142
 Edisp (eV)   -4.17303
  in kB      -0.49619    -0.59026    -0.37359    -0.14663    -0.04307    -0.04068
  external pressure =       -0.49 kB  Pullay stress =        0.00 kB
 VOLUME and BASIS-vectors are now :
 -----------------------------------------------------------------------------
  energy-cutoff  :      600.00
  volume of cell :      830.96
      direct lattice vectors                 reciprocal lattice vectors
     8.117133368 -0.000863703  0.001956446     0.123192083  0.042610330  0.035899624
    -2.657717131  7.684402770 -0.000702767     0.000004723  0.130138826  0.037856692
    -2.541795595 -3.875183706 13.321921037    -0.000018092  0.000000607  0.075060974
  length of vectors
     8.117133650  8.131021263 14.105011653     0.135206185  0.135533181  0.075060976

VASP's OUTCAR for polymorph S202, relaxed in r2SCAN+D4
  FREE ENERGIE OF THE ION-ELECTRON SYSTEM (eV)
  ---------------------------------------------------
  free  energy   TOTEN  =      -441.66295186 eV
  energy  without entropy=     -441.66295186  energy(sigma->0) =     -441.66295186
  Edisp (eV):   -1.54214
  in kB      -0.71285    -0.76523    -0.57805    -0.14111    -0.04632    -0.02003
  external pressure =       -0.69 kB  Pullay stress =        0.00 kB
 VOLUME and BASIS-vectors are now :
 -----------------------------------------------------------------------------
  energy-cutoff  :      600.00
  volume of cell :      844.70
      direct lattice vectors                 reciprocal lattice vectors
     8.163747406 -0.001865832  0.002638793     0.122490912  0.042391167  0.035707878
    -2.673923652  7.727439057 -0.001226950     0.000017404  0.129420982  0.037668410
    -2.554814641 -3.896930103 13.390238248    -0.000024137  0.000003505  0.074677685
  length of vectors
     8.163748046  8.176991108 14.177856764     0.134447340  0.134791320  0.074677689

VASP's OUTCAR for polymorph S202, relaxed in r2SCAN+rVV10
  FREE ENERGIE OF THE ION-ELECTRON SYSTEM (eV)
  ---------------------------------------------------
  free  energy   TOTEN  =      -431.13546804 eV
  energy  without entropy=     -431.13546804  energy(sigma->0) =     -431.13546804
  in kB      -0.66273    -0.80236    -0.47136    -0.17861    -0.06163    -0.00019
  external pressure =       -0.65 kB  Pullay stress =        0.00 kB
 VOLUME and BASIS-vectors are now :
 -----------------------------------------------------------------------------
  energy-cutoff  :      600.00
  volume of cell :      838.46
      direct lattice vectors                 reciprocal lattice vectors
     8.140973559  0.019140486 -0.005671529     0.122759865  0.042736251  0.035758642
    -2.682822396  7.701628465  0.005710090    -0.000278643  0.129717574  0.037808826
    -2.534432221 -3.899995778 13.361742175     0.000052226 -0.000037294  0.074839561
  length of vectors
     8.140998036  8.155528777 14.148125943     0.134814881  0.135115632  0.074839588

VASP's OUTCAR for SrF2, relaxed in r2SCAN+D3(BJ)
  FREE ENERGIE OF THE ION-ELECTRON SYSTEM (eV)
  ---------------------------------------------------
  free  energy   TOTEN  =       -38.97185004 eV
  energy  without entropy=      -38.97185004  energy(sigma->0) =      -38.97185004
 Edisp (eV)   -0.20944
  in kB      -2.42429    -2.42429    -2.42429    -0.00000     0.00000     0.00000
  external pressure =       -2.42 kB  Pullay stress =        0.00 kB
 VOLUME and BASIS-vectors are now :
 -----------------------------------------------------------------------------
  energy-cutoff  :      600.00
  volume of cell :       48.04
      direct lattice vectors                 reciprocal lattice vectors
     0.000000000  2.885243546  2.885243546    -0.173295596  0.173295596  0.173295596
     2.885243546  0.000000000  2.885243546     0.173295596 -0.173295596  0.173295596
     2.885243546  2.885243546 -0.000000000     0.173295596  0.173295596 -0.173295596
  length of vectors
     4.080350554  4.080350554  4.080350554     0.300156777  0.300156777  0.300156777

VASP's OUTCAR for SrF2, relaxed in r2SCAN+D4
  FREE ENERGIE OF THE ION-ELECTRON SYSTEM (eV)
  ---------------------------------------------------
  free  energy   TOTEN  =       -38.88396145 eV
  energy  without entropy=      -38.88396145  energy(sigma->0) =      -38.88396145
  Edisp (eV):   -0.12088
  in kB      -2.25584    -2.25584    -2.25584    -0.00000     0.00000     0.00000
  external pressure =       -2.26 kB  Pullay stress =        0.00 kB
 VOLUME and BASIS-vectors are now :
 -----------------------------------------------------------------------------
  energy-cutoff  :      600.00
  volume of cell :       48.22
      direct lattice vectors                 reciprocal lattice vectors
    -0.000000000  2.888974904  2.888974904    -0.173071770  0.173071770  0.173071770
     2.888974904  0.000000000  2.888974904     0.173071770 -0.173071770  0.173071770
     2.888974904  2.888974904 -0.000000000     0.173071770  0.173071770 -0.173071770
  length of vectors
     4.085627491  4.085627491  4.085627491     0.299769099  0.299769099  0.299769099

VASP's OUTCAR for SrF2, relaxed in r2SCAN+rVV10
  FREE ENERGIE OF THE ION-ELECTRON SYSTEM (eV)
  ---------------------------------------------------
  free  energy   TOTEN  =       -38.01246674 eV
  energy  without entropy=      -38.01246674  energy(sigma->0) =      -38.01246674
  in kB      -2.53012    -2.53012    -2.53012     0.00000     0.00000     0.00000
  external pressure =       -2.53 kB  Pullay stress =        0.00 kB
 VOLUME and BASIS-vectors are now :
 -----------------------------------------------------------------------------
  energy-cutoff  :      600.00
  volume of cell :       47.90
      direct lattice vectors                 reciprocal lattice vectors
    -0.000000000  2.882584538  2.882584538    -0.173455451  0.173455451  0.173455451
     2.882584538 -0.000000000  2.882584538     0.173455451 -0.173455451  0.173455451
     2.882584538  2.882584538 -0.000000000     0.173455451  0.173455451 -0.173455451
  length of vectors
     4.076590148  4.076590148  4.076590148     0.300433653  0.300433653  0.300433653

VASP's OUTCAR for Na2Te, relaxed in r2SCAN+D3(BJ)
  FREE ENERGIE OF THE ION-ELECTRON SYSTEM (eV)
  ---------------------------------------------------
  free  energy   TOTEN  =       -36.28146372 eV
  energy  without entropy=      -36.28146372  energy(sigma->0) =      -36.28146372
 Edisp (eV)   -0.36190
  in kB       0.02286     0.02286     0.02286    -0.00000    -0.00000    -0.00000
  external pressure =        0.02 kB  Pullay stress =        0.00 kB
 VOLUME and BASIS-vectors are now :
 -----------------------------------------------------------------------------
  energy-cutoff  :      600.00
  volume of cell :       93.23
      direct lattice vectors                 reciprocal lattice vectors
     0.000000000  3.598936474  3.598936474    -0.138929932  0.138929932  0.138929932
     3.598936474  0.000000000  3.598936474     0.138929932 -0.138929932  0.138929932
     3.598936474  3.598936474 -0.000000000     0.138929932  0.138929932 -0.138929932
  length of vectors
     5.089664772  5.089664772  5.089664772     0.240633701  0.240633701  0.240633701

VASP's OUTCAR for Na2Te, relaxed in r2SCAN+D4
  FREE ENERGIE OF THE ION-ELECTRON SYSTEM (eV)
  ---------------------------------------------------
  free  energy   TOTEN  =       -36.04073310 eV
  energy  without entropy=      -36.04073310  energy(sigma->0) =      -36.04073310
  Edisp (eV):   -0.11654
  in kB      -0.05346    -0.05346    -0.05346     0.00000     0.00000     0.00000
  external pressure =       -0.05 kB  Pullay stress =        0.00 kB
 VOLUME and BASIS-vectors are now :
 -----------------------------------------------------------------------------
  energy-cutoff  :      600.00
  volume of cell :       95.12
      direct lattice vectors                 reciprocal lattice vectors
     0.000000000  3.623068723  3.623068723    -0.138004559  0.138004559  0.138004559
     3.623068723  0.000000000  3.623068723     0.138004559 -0.138004559  0.138004559
     3.623068723  3.623068723 -0.000000000     0.138004559  0.138004559 -0.138004559
  length of vectors
     5.123792925  5.123792925  5.123792925     0.239030907  0.239030907  0.239030907

VASP's OUTCAR for Na2Te, relaxed in r2SCAN+rVV10
  FREE ENERGIE OF THE ION-ELECTRON SYSTEM (eV)
  ---------------------------------------------------
  free  energy   TOTEN  =       -35.14570954 eV
  energy  without entropy=      -35.14570954  energy(sigma->0) =      -35.14570954
  in kB       0.01706     0.01706     0.01706    -0.00000     0.00000     0.00000
  external pressure =        0.02 kB  Pullay stress =        0.00 kB
 VOLUME and BASIS-vectors are now :
 -----------------------------------------------------------------------------
  energy-cutoff  :      600.00
  volume of cell :       94.48
      direct lattice vectors                 reciprocal lattice vectors
     0.000000000  3.615014513  3.615014513    -0.138312031  0.138312031  0.138312031
     3.615014513 -0.000000000  3.615014513     0.138312031 -0.138312031  0.138312031
     3.615014513  3.615014513 -0.000000000     0.138312031  0.138312031 -0.138312031
  length of vectors
     5.112402553  5.112402553  5.112402553     0.239563465  0.239563465  0.239563465
